# Thermoelectric transport: Y2V4Cu3O16, polymorph S3

The nominal charges in Y2V4Cu3O16 are Y +3, V +5, Cu +2 and O -2.

Seebeck coefficient from the bands alone at 300 K, by net doping, for S3 with a gap of 2.05 eV, in μV/K (VASP, r²SCAN+U without spin–orbit coupling; BoltzTraP2; ± is the largest change with a tenth of the k-points left out)
| State | Carriers | 10¹⁸ per cm³ | 10¹⁹ | 10²⁰ | 10¹⁹, with the rate following the density of states |
| --- | --- | --- | --- | --- | --- |
| S3 | holes (too heavy for band transport) | +623 | +424 ± 1 | +228 | +416 |
| S3 | electrons (too heavy for band transport) | −693 | −494 ± 1 | −297 | −449 |

Spins
U − J is 3.6 eV on Cu d, as fixed by matching HSE06's moment in this compound. The moments were started opposed, as in the lowest of the calculated orders that fit this cell, and the cell ended with 2.0 μB. That state is kept at every temperature. That parts the two spins' edges by 66 meV for holes and 22 meV for electrons. Once heat disorders the moments both spins would count alike, which can double a band's effective density of states and add up to (k/e) ln 2 to the size of its Seebeck coefficient.

No power factor or zT
Neither is given for holes and electrons, since their scattering wasn't calculated.
